# The study of a defect for F1-1: CsAlSnAs2

Its self-consistent runs, the preliminary ones and those for corrections included. Energies and band edges depend on the cutoff and k-points, and different programs and functionals share no zero. A gap that is reported also takes in k-points off these meshes
| Program | Functional | Cutoff (eV) | Cell | Å³/atom | k-points | Energy (eV) | Band edges on its mesh (eV) | Pressure (GPa) | Largest force (eV/Å) |
| --- | --- | --- | --- | --- | --- | --- | --- | --- | --- |
| Our DFT code | r2scan+rvv10 | 500 | Cs4Al4Sn4As8 | 30.432 | 9 | −87959.02618 | 6.9259 7.9231 | −0.066 | 0.0405 |
| Our DFT code | r2scan+rvv10 | 500 | Cs4Al4Sn4As8 | 30.378 | 14 | −87959.05332 | 6.9328 7.9698 | 0.004 | 0.0040 |
| Our DFT code | r2scan+rvv10 | 500 | Cs4Al4Sn4As8 | 30.378 | 20 | −87959.05334 | 6.9328 7.9698 | 0.004 | 0.0042 |
| Our DFT code | r2scan (the frozen core as stored) | 500 | Cs4Al4Sn4As8 | 30.378 | 9 | −87987.43513 | 6.9560 8.0264 | 0.638 | 0.0632 |
| Our DFT code | r2scan (the frozen core as stored) | 500 | Cs4Al4Sn4As8 | 30.378 | 20 | −87987.45555 | 6.9547 8.0252 | 0.634 | 0.0559 |
| Our DFT code | r2scan (the frozen core as stored) | 500 | Cs4Al4Sn4As8 | 30.378 | 20 | −87987.45555 | 6.9547 8.0252 |  |  |
| Our DFT code | hse06 (the frozen core as stored) | 500 | Cs4Al4Sn4As8 | 30.378 | 6 | −87835.63512 | 6.7907 8.1024 |  |  |
| Our DFT code | r2scan (the frozen core as stored) | 500 | Cs4Al4Sn4As8 | 30.378 | 17 | −87987.45492 | 6.9548 8.0253 | 0.633 | 0.0544 |
| VASP | r2scan | 420 | Cs4Al4Sn4As8 | 30.378 | 17 | −354.50674 |  | 0.688 | 0.0453 |
| VASP | r2scan+rvv10 | 420 | Cs4Al4Sn4As8 | 30.378 | 17 | −350.07426 |  | 0.109 | 0.0356 |
| Our DFT code | r2scan | 500 | Cs4Al4Sn4As8 | 30.378 | 9 | −87987.44643 | 6.9567 8.0293 | 0.672 | 0.0483 |
| Our DFT code | r2scan | 500 | Cs4Al4Sn4As8 | 30.378 | 20 | −87987.46680 | 6.9554 8.0282 | 0.667 | 0.0411 |
| Our DFT code | r2scan | 500 | Cs4Al4Sn4As8 | 30.378 | 9 | −87987.44643 | 6.9567 8.0293 |  |  |
| Our DFT code | r2scan | 500 | Cs4Al4Sn4As8 | 30.378 | 28 | −87987.46597 | 6.9554 8.2214 |  |  |
| VASP | r2scan+rvv10 | 420 | Al1 | 15.904 | 120 | −6.67245 |  | −0.493 | 0.0000 |
| VASP | r2scan+rvv10 | 420 | Cs1 | 123.293 | 29 | −24.56278 |  | −0.104 | 0.0000 |
| VASP | r2scan+rvv10 (spin) | 420 | O2 | 764.940 | 1 | −11.34130 |  | −0.025 | 1.5171 |
| VASP | r2scan+rvv10 | 420 | Sn2 | 35.394 | 35 | −48.67531 |  | −0.594 | 0.0000 |
| Our DFT code | r2scan+rvv10 (spin) | 500 | Al1As1 | 22.910 | 16 | −5404.52784 | 6.0404 7.8025 | −0.624 | 0.0000 |
| Our DFT code | r2scan+rvv10 | 500 | Al1As1 | 22.749 | 10 | −5404.50774 | 6.1248 8.0966 | −0.034 | 0.0000 |
| Our DFT code | r2scan+rvv10 | 500 | Al1As1 | 22.749 | 35 | −5404.53790 | 6.1131 7.9393 | −0.100 | 0.0000 |
| Our DFT code | r2scan+rvv10 (spin) | 500 | As4Sn4Cs4 | 37.895 | 12 | −66340.68254 |  | −0.453 | 0.2396 |
| Our DFT code | r2scan+rvv10 | 500 | As4Sn4Cs4 | 35.743 | 12 | −66340.82150 | 7.5965 8.1203 | −0.001 | 0.0039 |
| Our DFT code | r2scan+rvv10 | 500 | As4Sn4Cs4 | 35.743 | 30 | −66340.82463 | 7.5989 8.0073 | −0.004 | 0.0072 |
| Our DFT code | r2scan+rvv10 (spin) | 500 | Al4O6 | 8.514 | 17 | −5587.46639 | 7.3144 14.3758 | −1.721 | 0.0148 |
| Our DFT code | r2scan+rvv10 | 500 | Al4O6 | 8.457 | 13 | −5587.46936 | 7.4024 14.5486 | 0.008 | 0.0036 |
| Our DFT code | r2scan+rvv10 | 500 | Al4O6 | 8.457 | 55 | −5587.46947 | 7.4024 14.5486 | 0.010 | 0.0036 |
| Our DFT code | r2scan+rvv10 (spin) | 500 | Cs4Sn12As12 | 33.159 | 6 | −153544.28434 | 6.8875 8.0572 | −0.701 | 0.1294 |
| Our DFT code | r2scan+rvv10 | 500 | Cs4Sn12As12 | 31.340 | 5 | −153544.58273 | 7.6555 8.8210 | −0.022 | 0.0392 |
| Our DFT code | r2scan+rvv10 | 500 | Cs4Sn12As12 | 31.340 | 18 | −153544.55502 | 7.7196 8.6711 | −0.018 | 0.0534 |
| Our DFT code | r2scan+rvv10 (spin) | 500 | Cs4Sn2As4 | 40.788 | 11 | −54267.25255 | 5.6510 6.8587 | −0.652 | 0.0193 |
| Our DFT code | r2scan+rvv10 | 500 | Cs4Sn2As4 | 39.257 | 6 | −54267.28266 | 5.9964 7.3095 | −0.004 | 0.0019 |
| Our DFT code | r2scan+rvv10 | 500 | Cs4Sn2As4 | 39.257 | 22 | −54267.28763 | 5.9950 7.3088 | 0.000 | 0.0021 |

Its other runs
| Program | Run | Functional | Cutoff or basis | Atoms | k-mesh | Charge | Energy (eV) | Levels round the gap (eV) |
| --- | --- | --- | --- | --- | --- | --- | --- | --- |
| VASP | supercell | pbesol | 300 eV | 60 | one point |  | −259.64974 | 2.777 3.031 4.522 4.632 |
| VASP | supercell | pbesol | 300 eV | 61 | one point | -2 | −260.01228 | 3.067 3.248 4.523 4.610 |
| VASP | supercell | pbesol | 300 eV | 61 | one point | -2 | −258.09764 | 3.076 3.429 4.504 4.593 |
| VASP | supercell | pbesol | 300 eV | 61 | one point |  | −267.88088 | 2.745 2.979 4.531 4.581 |
| VASP | supercell | pbesol | 300 eV | 61 | one point |  | −266.53193 | 2.798 3.024 4.538 4.633 |
| VASP | supercell | pbesol | 300 eV | 61 | one point |  | −266.13869 | 2.828 3.048 4.387 4.585 |
| VASP | supercell | pbesol | 300 eV | 61 | one point |  | −265.90898 | 2.898 3.036 4.233 4.556 |
| VASP | supercell | pbesol | 300 eV | 61 | one point |  | −266.13882 | 2.828 3.050 4.384 4.583 |
| VASP | supercell | pbesol | 300 eV | 61 | one point | -1 | −263.27074 | 2.989 3.193 4.535 4.630; 2.760 3.064 3.264 4.545 |
| VASP | supercell | pbesol | 300 eV | 61 | one point | -1 | −263.42226 | 2.953 4.389 4.532 4.608; 2.752 2.965 4.465 4.557 |
| VASP | supercell | r2scan+rvv10 | 420 eV | 60 | one point |  | −1051.32438 | 3.224 3.453 5.244 5.346 |
| VASP | supercell | r2scan+rvv10 | 420 eV | 61 | one point | -2 | −1051.22946 | 3.552 3.705 5.236 5.341 |
| VASP | supercell | r2scan+rvv10 | 420 eV | 61 | one point |  | −1060.23077 | 3.187 3.409 5.241 5.306 |
| VASP | supercell | r2scan+rvv10 | 420 eV | 61 | one point | -1 | −1054.95508 | 3.423 3.615 5.250 5.349; 3.212 3.576 3.755 5.259 |
| VASP | supercell distorted for a carrier | pbesol | 300 eV | 61 | one point | -2 | −259.87892 | 3.183 3.371 4.524 4.650 |
| VASP | supercell distorted for a carrier | pbesol | 300 eV | 61 | one point | -2 | −259.92213 | 3.149 3.349 4.525 4.635 |
| VASP | supercell distorted for a carrier | pbesol | 300 eV | 61 | one point | -2 | −259.92650 | 3.146 3.343 4.524 4.638 |
| VASP | supercell distorted for a carrier | pbesol | 300 eV | 61 | one point | -2 | −259.84219 | 3.099 3.289 4.512 4.617 |
| VASP | supercell | pbesol | 300 eV | 60 | one point |  | −259.64937 | 2.776 3.033 4.523 4.628 |
